# Searches of neighbouring compositions: CsAlSnAs2

DFT here is VASP in r²SCAN+rVV10. “The potential” is a learned interatomic potential.

Cs2Al2SnAs4, as DFT relaxed it:
Ibam; a 5.960, b 12.112, c 14.990, α 90.0, β 90.0, γ 90.0
Cs 8j 0.732 0.884 0.000
Al 8g 0.000 0.730 0.750
Sn 4a 0.500 0.500 0.750
As 16k 0.275 0.640 0.349
Cs has 8 As at 3.72–3.85 Å; Al has 4 As at 2.47–2.54 Å; Sn has 4 As at 2.62 Å.

The relaxation of Cs2Al2SnAs4 on the coarser k-mesh, printed by the script:
step   energy/eV  volume/Å³  force/(eV/Å)  pressure/GPa  cycles
   1  -306.06649    532.136        0.0945         0.531       8
   2  -306.07853    542.848        0.0935         -0.02      10
   3  -306.08598    541.096        0.0074         0.003      10

VASP's OSZICAR for Cs2Al2SnAs4, on the final 5×3×3 k-mesh:
       N       E                     dE             d eps       ncg     rms          rms(c)
DAV:   1    -0.306161265442E+03   -0.30616E+03   -0.63484E+00  5872   0.148E+01    0.530E+00
DAV:   2    -0.306098121259E+03    0.63144E-01   -0.49068E-01  7080   0.451E+00    0.320E+00
DAV:   3    -0.306092762301E+03    0.53590E-02   -0.11067E-01  6424   0.140E+00    0.205E+00
DAV:   4    -0.306096426146E+03   -0.36638E-02   -0.16965E-02  7008   0.773E-01    0.468E-01
DAV:   5    -0.306096669682E+03   -0.24354E-03   -0.17080E-03  7136   0.262E-01    0.221E-01
DAV:   6    -0.306096680610E+03   -0.10928E-04   -0.23711E-04  6952   0.132E-01    0.420E-02
DAV:   7    -0.306096670928E+03    0.96814E-05   -0.52989E-05  5624   0.513E-02    0.279E-02
DAV:   8    -0.306096669833E+03    0.10951E-05   -0.16424E-05  3888   0.245E-02
   1 F= -.30609667E+03 E0= -.30609667E+03  d E =-.458083E-18

Cs3AlSn3As4, as DFT relaxed it:
C2/m; a 14.477, b 4.058, c 23.879, α 90.0, β 90.6, γ 90.0
Cs 4i 0.942 0.000 0.265
Cs 4i 0.527 0.500 0.899
Cs 4i 0.961 0.000 0.420
Al 4i 0.733 0.500 0.450
Sn 4i 0.744 0.000 0.815
Sn 4i 0.844 0.500 0.676
Sn 4i 0.728 0.500 0.061
As 4i 0.644 0.000 0.476
As 4i 0.868 0.500 0.985
As 4i 0.640 0.000 0.203
As 4i 0.725 0.000 0.654
Cs has 4 or 6 As at 3.57–3.97 Å; Al has 4 As at 2.48–2.55 Å; Sn has 2 or 3 As at 2.67–2.91 Å.

The relaxation of Cs3AlSn3As4 on the coarser k-mesh, printed by the script:
step   energy/eV  volume/Å³  force/(eV/Å)  pressure/GPa  cycles
   1  -442.11527    684.008        0.1737         0.909      13
   2  -442.15903    697.775        0.1631         0.259       9
   3  -442.24031    699.476        0.0921         0.171      10
   4  -442.25332    704.667        0.0188        -0.036      11
   5  -442.86039    704.667        0.1247        -0.137      13
   6  -442.84882    690.662        0.1084         0.377      11
   7  -442.92173    702.416        0.0465        -0.035      11
   8  -442.92527    701.309          0.01        -0.003      11

VASP's OSZICAR for Cs3AlSn3As4, on the final 6×3×1 k-mesh:
       N       E                     dE             d eps       ncg     rms          rms(c)
DAV:   1    -0.442944530039E+03   -0.44294E+03   -0.73539E+00  4568   0.154E+01    0.579E+00
DAV:   2    -0.442898377386E+03    0.46153E-01   -0.75565E-01  4848   0.997E+00    0.310E+00
DAV:   3    -0.442916225828E+03   -0.17848E-01   -0.22352E-01  5464   0.280E+00    0.179E+00
DAV:   4    -0.442924673752E+03   -0.84479E-02   -0.31835E-02  5408   0.125E+00    0.692E-01
DAV:   5    -0.442925590393E+03   -0.91664E-03   -0.81887E-03  5328   0.581E-01    0.283E-01
DAV:   6    -0.442925499356E+03    0.91037E-04   -0.15540E-03  5048   0.249E-01    0.824E-02
DAV:   7    -0.442925353335E+03    0.14602E-03   -0.35388E-04  4576   0.109E-01    0.273E-02
DAV:   8    -0.442925323695E+03    0.29640E-04   -0.53685E-05  3568   0.573E-02    0.173E-02
DAV:   9    -0.442925298433E+03    0.25263E-04   -0.53836E-06  2160   0.316E-02    0.119E-02
DAV:  10    -0.442925315839E+03   -0.17407E-04   -0.35784E-06  2088   0.427E-02    0.346E-03
DAV:  11    -0.442925311944E+03    0.38951E-05   -0.27518E-06  2040   0.222E-02
   1 F= -.44292531E+03 E0= -.44292531E+03  d E =-.301335E-15

CsSn3As3, as DFT relaxed it:
Pnma; a 10.185, b 4.238, c 20.205, α 90.0, β 90.0, γ 90.0
Cs 4c 0.777 0.750 0.963
Sn 4c 0.679 0.750 0.655
Sn 4c 0.610 0.750 0.263
Sn 4c 0.477 0.750 0.135
As 4c 0.971 0.750 0.126
As 4c 0.888 0.750 0.582
As 4c 0.730 0.750 0.783
Cs has 7 As at 3.61–4.07 Å; Sn has 2 to 4 As at 2.59–2.75 Å.

The relaxation of CsSn3As3 on the coarser k-mesh, printed by the script:
step   energy/eV  volume/Å³  force/(eV/Å)  pressure/GPa  cycles
   1  -577.07858    928.443        0.1428        -0.447      13
   2  -577.21461    909.975        0.1414        -0.206      10
   3  -577.41663    891.077        0.1271        -0.051      13
   4  -577.54725    878.122         0.089        -0.028      13
   5  -577.60076    871.038        0.0615        -0.023      13
   6  -577.60229    872.169        0.0177        -0.012      13

VASP's OSZICAR for CsSn3As3, on the final 6×3×1 k-mesh:
       N       E                     dE             d eps       ncg     rms          rms(c)
DAV:   1    -0.578883944463E+03   -0.57888E+03   -0.18943E+01  6456   0.275E+01    0.674E+00
DAV:   2    -0.577925545120E+03    0.95840E+00   -0.29443E+00  6232   0.158E+01    0.326E+00
DAV:   3    -0.577915890533E+03    0.96546E-02   -0.16028E+00  6488   0.749E+00    0.144E+00
DAV:   4    -0.577913545358E+03    0.23452E-02   -0.14683E-01  6168   0.352E+00    0.118E+00
DAV:   5    -0.577919739802E+03   -0.61944E-02   -0.24755E-02  6888   0.108E+00    0.424E-01
DAV:   6    -0.577918026178E+03    0.17136E-02   -0.11063E-02  5968   0.103E+00    0.107E-01
DAV:   7    -0.577918057145E+03   -0.30967E-04   -0.24499E-03  6496   0.240E-01    0.926E-02
DAV:   8    -0.577917688176E+03    0.36897E-03   -0.38560E-04  5296   0.131E-01    0.397E-02
DAV:   9    -0.577917550859E+03    0.13732E-03   -0.15505E-04  4616   0.114E-01    0.105E-02
DAV:  10    -0.577917529486E+03    0.21372E-04   -0.65690E-05  3312   0.464E-02    0.839E-03
DAV:  11    -0.577917514714E+03    0.14772E-04   -0.68959E-06  2440   0.433E-02    0.427E-03
DAV:  12    -0.577917509939E+03    0.47748E-05   -0.43687E-06  2400   0.329E-02
   1 F= -.57791751E+03 E0= -.57791751E+03  d E =-.148403E-13

Cs2SnAs2, as DFT relaxed it:
Ibam; a 7.720, b 14.706, c 6.939, α 90.0, β 90.0, γ 90.0
Cs 8j 0.660 0.353 0.000
Sn 4b 0.500 0.000 0.750
As 8j 0.676 0.099 0.000
Cs has 6 As at 3.74–4.05 Å; Sn has 4 As at 2.64 Å.

The relaxation of Cs2SnAs2 on the coarser k-mesh, printed by the script:
step   energy/eV  volume/Å³  force/(eV/Å)  pressure/GPa  cycles
   1   -216.7369    407.878        0.0257        -0.594      11
   2  -216.76087    399.773        0.0223        -0.283      11
   3  -216.76789    391.967        0.0084          0.05      11
   4   -216.7683    393.073        0.0029         0.056      11
   5  -216.76776    395.065         0.004        -0.063      11
   6  -216.76826    393.886        0.0008        -0.005       9

VASP's OSZICAR for Cs2SnAs2, on the final 4×4×3 k-mesh:
       N       E                     dE             d eps       ncg     rms          rms(c)
DAV:   1    -0.216813467939E+03   -0.21681E+03   -0.38038E+00  6284   0.168E+01    0.376E+00
DAV:   2    -0.216787469831E+03    0.25998E-01   -0.23398E-01  6908   0.448E+00    0.237E+00
DAV:   3    -0.216783962657E+03    0.35072E-02   -0.17612E-01  6860   0.274E+00    0.797E-01
DAV:   4    -0.216781030220E+03    0.29324E-02   -0.27675E-02  6548   0.110E+00    0.443E-01
DAV:   5    -0.216780817658E+03    0.21256E-03   -0.30669E-03  6572   0.405E-01    0.225E-01
DAV:   6    -0.216780666566E+03    0.15109E-03   -0.11882E-03  6572   0.274E-01    0.582E-02
DAV:   7    -0.216780641428E+03    0.25139E-04   -0.16599E-04  6044   0.853E-02    0.391E-02
DAV:   8    -0.216780639818E+03    0.16096E-05   -0.31857E-05  5508   0.632E-02    0.106E-02
DAV:   9    -0.216780626454E+03    0.13364E-04   -0.27580E-05  4892   0.364E-02    0.112E-02
DAV:  10    -0.216780627726E+03   -0.12720E-05   -0.23253E-06  2860   0.317E-02
   1 F= -.21678063E+03 E0= -.21678063E+03  d E =-.213734E-18

The lowest of them:
Cm; a 15.654, b 4.009, c 8.554, α 90.0, β 111.9, γ 90.0
Cs 2a 0.990 0.500 0.079
Cs 2a 0.506 0.000 0.559
Al 2a 0.745 0.500 0.230
Sn 2a 0.795 0.000 0.613
Sn 2a 0.737 0.000 0.905
As 2a 0.843 0.000 0.234
As 2a 0.631 0.500 0.929
As 2a 0.680 0.500 0.453
Cs has 6 As at 3.56–4.00 Å; Al has 4 As at 2.49–2.52 Å; Sn has 2 or 3 As at 2.66–2.70 Å.

The lowest states of the two searches for CsSnAs, in the potential:
group  atoms  Å³/atom  meV/atom
C2/m       6    34.89       0.0
C2/m       6    34.89       0.0
Pnma      12    34.92       1.8
Pnma      12    34.92       1.8
Pnnm      24    35.03       2.7
R3m        3    34.34       9.1
R3m        3    34.34       9.1
Fdd2      12    34.41       9.9
P63mc      6    34.50      10.8
P63mc      6    34.50      10.8
Cmc21      6    32.77      11.3
Cmc21      6    32.77      11.3

The lowest of them:
C2/m; a 14.625, b 4.084, c 8.193, α 90.0, β 121.2, γ 90.0
Cs 4i 0.053 0.500 0.812
Sn 4i 0.185 0.000 0.590
As 4i 0.326 0.500 0.759
Cs has 5 As at 3.63–4.23 Å; Sn has 3 As at 2.72–2.78 Å.

The lowest states of the two searches for Cs3AlSn3As4, in the potential:
group  atoms  Å³/atom  meV/atom
C2/m      22    31.09       0.0
C2/m      22    31.89       5.8
Cm        22    32.12       9.6
P1        22    31.82       9.7
Cm        22    32.11      11.3
Cm        22    31.17      14.5
Pm        11    32.49      45.1
Cm        11    31.41      47.8
P1        22    34.05      57.4
Pm        22    34.03      58.8
Cm        11    35.24      61.3
Pm        22    32.58      62.0

The lowest of them:
C2/m; a 14.380, b 4.025, c 23.638, α 90.0, β 90.9, γ 90.0
Cs 4i 0.942 0.000 0.264
Cs 4i 0.525 0.500 0.899
Cs 4i 0.960 0.000 0.420
Al 4i 0.733 0.500 0.449
Sn 4i 0.745 0.000 0.815
Sn 4i 0.845 0.500 0.676
Sn 4i 0.729 0.500 0.061
As 4i 0.643 0.000 0.476
As 4i 0.868 0.500 0.985
As 4i 0.637 0.000 0.202
As 4i 0.725 0.000 0.655
Cs has 4 or 6 As at 3.53–3.89 Å; Al has 4 As at 2.48–2.55 Å; Sn has 2 or 3 As at 2.67–2.89 Å.

The lowest states of the two searches for Cs3Al2Sn3As5, in the potential:
group  atoms  Å³/atom  meV/atom
P21       26    30.95       0.0
P1        26    30.97       1.3
Cmc21     26    31.01       2.9
Pm        26    30.79      24.6
Cm        26    31.57      27.0
P1        26    31.01      27.8
P1        13    33.31      28.6
P1        26    32.88      35.4
Pm        26    31.23      40.1
P1        26    32.26      40.4
P1        26    33.00      42.3
P1        26    31.77      42.4

The lowest of them:
P21; a 5.691, b 14.839, c 9.936, α 90.0, β 106.4, γ 90.0
Cs 2a 0.545 0.503 0.673
Cs 2a 0.792 0.018 0.003
Cs 2a 0.148 0.018 0.648
Al 2a 0.416 0.772 0.794
Al 2a 0.054 0.270 0.146
Sn 2a 0.705 0.194 0.676
Sn 2a 0.247 0.265 0.495
Sn 2a 0.571 0.766 0.143
As 2a 0.078 0.667 0.685
As 2a 0.289 0.168 0.039
As 2a 0.345 0.375 0.313
As 2a 0.281 0.875 0.961
As 2a 0.021 0.336 0.676
Cs has 5 or 7 As at 3.51–4.10 Å; Al has 4 As at 2.45–2.54 Å; Sn has 1 or 3 As at 2.62–2.77 Å.

The lowest states of the two searches for Cs4Al3Sn4As7, in the potential:
group  atoms  Å³/atom  meV/atom
Cm        36    30.62       0.0
Pm        36    30.52       0.1
P1        18    30.50       0.5
Pm        18    30.56       1.2
P1        18    30.90       4.9
P1        36    30.79       4.9
Cm        18    33.02      37.8
P1        36    32.96      41.7
P1        18    32.87      43.9
P1        36    33.08      44.5
P1        36    32.93      44.6
P1        36    32.05      49.1

The lowest of them:
P1; a 4.004, b 8.519, c 32.333, α 88.3, β 90.0, γ 90.0
Cs 0.911 0.638 0.994
Cs 0.912 0.196 0.984
Cs 0.413 0.562 0.760
Cs 0.412 0.036 0.772
Cs 0.417 0.638 0.494
Cs 0.416 0.196 0.484
Cs 0.917 0.562 0.260
Cs 0.917 0.036 0.272
Al 0.914 0.090 0.582
Al 0.414 0.421 0.613
Al 0.412 0.692 0.877
Al 0.414 0.089 0.082
Al 0.914 0.420 0.113
Al 0.917 0.692 0.377
Sn 0.912 0.339 0.853
Sn 0.912 0.007 0.882
Sn 0.913 0.105 0.662
Sn 0.413 0.735 0.634
Sn 0.417 0.339 0.353
Sn 0.418 0.007 0.382
Sn 0.414 0.104 0.162
Sn 0.914 0.734 0.134
As 0.412 0.905 0.930
As 0.413 0.285 0.684
As 0.414 0.931 0.567
As 0.913 0.805 0.686
As 0.914 0.379 0.568
As 0.912 0.761 0.833
As 0.412 0.417 0.904
As 0.917 0.905 0.430
As 0.914 0.284 0.184
As 0.914 0.931 0.067
As 0.414 0.804 0.186
As 0.414 0.378 0.068
As 0.418 0.760 0.333
As 0.917 0.417 0.404
Cs has 5 or 7 As at 3.46–4.03 Å; Al has 3 or 4 As at 2.47–2.54 Å; Sn has 2 or 3 As at 2.63–2.70 Å.

The lowest states of the two searches for Cs2AlSnAs3, in the potential:
group  atoms  Å³/atom  meV/atom
P-1       14    32.52       0.0
P1        28    32.77       5.6
Pc        28    33.79       9.4
P1        14    33.64       9.6
P1        28    33.97       9.8
P1        28    33.89       9.8
P1        21    33.29      10.1
P-1       14    33.31      10.3
P1         7    33.51      11.9
P1        28    33.45      12.4
C2        14    33.53      12.5
P1        56    30.81      13.2

The lowest of them:
P-1; a 6.586, b 8.940, c 8.987, α 65.1, β 71.5, γ 82.5
Cs 2i 0.427 0.281 0.738
Cs 2i 0.173 0.489 0.186
Al 2i 0.761 0.018 0.545
Sn 2i 0.938 0.105 0.130
As 2i 0.505 0.147 0.178
As 2i 0.980 0.840 0.402
As 2i 0.334 0.730 0.685
Cs has 6 or 7 As at 3.54–4.21 Å; Al has 4 As at 2.49–2.51 Å; Sn has 3 As at 2.65–2.76 Å; As–As contacts of 2.48 Å.

The lowest states of the two searches for CsAlSn2As2, in the potential:
group  atoms  Å³/atom  meV/atom
Cm        12    30.68       0.0
Cm        24    30.69       4.2
Pm        24    31.09      16.1
P1        24    30.25      17.0
P1        24    30.42      20.1
P1        24    30.25      20.1
P1        48    30.31      65.4
P21       12    31.82      68.5
P1        24    31.18      71.3
P1        12    31.49      72.0
P1        36    31.18      72.8
P1        36    31.53      73.7

The lowest of them:
Cm; a 20.498, b 4.103, c 9.071, α 90.0, β 105.2, γ 90.0
Cs 2a 0.936 0.500 0.970
Cs 2a 0.885 0.000 0.436
Al 2a 0.737 0.500 0.863
Al 2a 0.572 0.000 0.441
Sn 2a 0.610 0.500 0.109
Sn 2a 0.598 0.500 0.794
Sn 2a 0.709 0.000 0.508
Sn 2a 0.701 0.000 0.193
As 2a 0.783 0.000 0.013
As 2a 0.523 0.000 0.662
As 2a 0.529 0.500 0.289
As 2a 0.784 0.500 0.639
Cs has 6 As at 3.53–3.85 Å; Al has 3 As at 2.47–2.51 Å; Sn has 1 or 2 As at 2.62–2.65 Å.

The lowest states of the two searches for CsAlSn2As3, in the potential:
group  atoms  Å³/atom  meV/atom
Cmc21     14    27.61       0.0
P1        28    27.62       1.3
R3m       14    27.62       2.0
R3m       14    27.65       2.2
R3m       14    27.60       2.3
Cmc21     14    29.05       2.7
Pnnm      28    29.38      14.3
P1        28    28.78      14.3
Pm        28    29.29      14.8
Pm        28    29.37      15.4
Pc        56    28.86      16.4
P1        28    29.07      17.9

The lowest of them:
P21; a 4.033, b 27.433, c 4.033, α 90.0, β 120.0, γ 90.0
Cs 2a 0.501 0.629 0.502
Al 2a 0.166 0.258 0.831
Sn 2a 0.499 0.895 0.502
Sn 2a 0.834 0.481 0.167
As 2a 0.832 0.848 0.168
As 2a 0.167 0.529 0.834
As 2a 0.833 0.228 0.165
Cs has 6 As at 3.58–3.59 Å; Al has 4 As at 2.46–2.49 Å; Sn has 3 As at 2.66–2.68 Å.

The lowest states of the two searches for Cs2Al2SnAs4, in the potential:
group  atoms  Å³/atom  meV/atom
Ibam      18    29.56       0.0
Ibam      18    29.56       0.0
P2/c      18    29.73       3.8
P2/c      18    29.73       3.8
C2        18    29.59      14.5
C2        18    29.59      14.5
Ima2      18    29.61      14.7
Ima2      18    29.62      14.7
I222      18    29.63      14.8
I222      18    29.63      14.8
P2        18    29.71      16.3
P2        18    29.71      16.3

The lowest of them:
Ibam; a 5.952, b 12.034, c 14.858, α 90.0, β 90.0, γ 90.0
Cs 8j 0.730 0.884 0.000
Al 8g 0.000 0.729 0.750
Sn 4a 0.500 0.500 0.750
As 16k 0.277 0.640 0.350
Cs has 8 As at 3.68–3.82 Å; Al has 4 As at 2.46–2.54 Å; Sn has 4 As at 2.61 Å.

The lowest states of the two searches for Cs2Al2Sn3As4, in the potential:
group  atoms  Å³/atom  meV/atom
Cm        44    30.39       0.0
P1        44    30.78      13.4
P1        44    30.42      14.4
P1        44    31.15      19.5
P1        22    31.29      20.0
P1        44    31.47      21.0
P1        22    31.08      21.3
P1        44    31.63      21.3
P1        22    30.04      27.3
P1        22    31.31      30.8
P1        22    31.10      33.8
P1        22    29.56      34.3

The lowest of them:
Cm; a 17.988, b 8.000, c 19.728, α 90.0, β 109.6, γ 90.0
Cs 4b 0.727 0.749 0.081
Cs 2a 0.082 0.500 0.426
Cs 2a 0.877 0.000 0.585
Cs 4b 0.286 0.250 0.913
Cs 2a 0.079 0.000 0.424
Cs 2a 0.877 0.500 0.579
Al 4b 0.881 0.744 0.297
Al 2a 0.930 0.500 0.200
Al 2a 0.071 0.000 0.789
Al 4b 0.251 0.246 0.716
Al 2a 0.938 0.000 0.200
Al 2a 0.082 0.500 0.790
Sn 2a 0.789 0.000 0.370
Sn 4b 0.005 0.262 0.076
Sn 4b 0.632 0.812 0.223
Sn 4b 0.015 0.742 0.930
Sn 2a 0.111 0.500 0.615
Sn 4b 0.905 0.681 0.788
Sn 2a 0.782 0.500 0.368
Sn 2a 0.109 0.000 0.612
As 2a 0.811 0.000 0.233
As 4b 0.004 0.253 0.263
As 2a 0.898 0.500 0.068
As 4b 0.893 0.747 0.424
As 4b 0.009 0.745 0.726
As 2a 0.204 0.500 0.759
As 4b 0.202 0.249 0.585
As 2a 0.105 0.000 0.922
As 2a 0.802 0.500 0.233
As 2a 0.909 0.000 0.069
As 2a 0.194 0.000 0.757
As 2a 0.115 0.500 0.924
Cs has 6 As at 3.48–3.92 Å; Al has 3 or 4 As at 2.42–2.59 Å; Sn has 1 to 3 As at 2.60–2.84 Å.

The lowest of them:
P1; a 8.677, b 8.894, c 9.427, α 63.6, β 73.8, γ 61.7
Cs 0.472 0.793 0.029
Cs 0.238 0.463 0.332
Cs 0.287 0.789 0.563
Cs 0.073 0.410 0.986
Cs 0.833 0.307 0.484
Cs 0.691 0.895 0.573
Al 0.592 0.186 0.882
Al 0.986 0.112 0.890
Sn 0.681 0.272 0.155
Sn 0.819 0.814 0.180
As 0.006 0.984 0.191
As 0.389 0.311 0.684
As 0.710 0.415 0.835
As 0.879 0.911 0.861
As 0.245 0.115 0.703
As 0.491 0.090 0.176
Cs has 4 to 6 As at 3.36–4.15 Å; Al has 4 As at 2.44–2.57 Å; Sn has 3 As at 2.69–2.75 Å; As–As contacts of 2.51 Å.

The lowest states of the two searches for Cs3Al2Sn2As5, in the potential:
group  atoms  Å³/atom  meV/atom
P-1       24    31.28       0.0
P1        24    31.18      21.6
P1        48    31.54      23.5
P1        24    31.48      24.7
P1        24    31.20      25.1
P1        48    31.34      26.3
P-1       24    30.75      27.1
P1        24    31.07      28.1
P1        24    30.44      28.9
P1        48    31.70      29.0
P1        24    30.54      29.8
P1        48    31.89      30.9

The lowest of them:
P-1; a 7.951, b 8.005, c 12.737, α 74.8, β 81.1, γ 74.5
Cs 2i 0.702 0.496 0.669
Cs 2i 0.787 0.503 0.328
Cs 2i 0.833 0.379 0.975
Al 2i 0.841 0.002 0.588
Al 2i 0.632 0.007 0.406
Sn 2i 0.550 0.932 0.882
Sn 2i 0.956 0.949 0.217
As 2i 0.560 0.201 0.539
As 2i 0.355 0.817 0.781
As 2i 0.937 0.808 0.449
As 2i 0.555 0.747 0.087
As 2i 0.859 0.816 0.777
Cs has 5 or 7 As at 3.41–4.02 Å; Al has 4 As at 2.43–2.57 Å; Sn has 3 or 4 As at 2.59–2.86 Å.
